# The study of a defect for S2: Ca2Hf3Se8S24

Its self-consistent runs, the preliminary ones and those for corrections included. Energies and band edges depend on the cutoff and k-points, and different programs and functionals share no zero. A gap that is reported also takes in k-points off these meshes
| Program | Functional | Cutoff (eV) | Cell | Å³/atom | k-points | Energy (eV) | Band edges on its mesh (eV) | Pressure (GPa) | Largest force (eV/Å) |
| --- | --- | --- | --- | --- | --- | --- | --- | --- | --- |
| Our DFT code | r2scan+rvv10 | 500 | Ca2Hf3Se8S24 | 25.094 | 7 | −116395.49609 | 5.4649 6.9111 | 0.072 | 0.0532 |
| Our DFT code | r2scan+rvv10 | 500 | Ca2Hf3Se8S24 | 25.112 | 7 | −116395.49769 | 5.4595 6.8998 | −0.000 | 0.0020 |
| Our DFT code | r2scan+rvv10 | 500 | Ca2Hf3Se8S24 | 25.112 | 26 | −116395.49760 | 5.4596 6.8741 | −0.000 | 0.0023 |
| Our DFT code | r2scan (the frozen core as stored) | 500 | Ca2Hf3Se8S24 | 25.112 | 7 | −116429.51710 | 5.4708 6.9139 | 0.707 | 0.0761 |
| Our DFT code | r2scan (the frozen core as stored) | 500 | Ca2Hf3Se8S24 | 25.112 | 26 | −116429.51702 | 5.4707 6.8890 | 0.707 | 0.0770 |
| Our DFT code | r2scan (the frozen core as stored) | 500 | Ca2Hf3Se8S24 | 25.112 | 26 | −116429.51702 | 5.4707 6.8890 |  |  |
| Our DFT code | hse06 (the frozen core as stored) | 500 | Ca2Hf3Se8S24 | 25.112 | 3 | −116245.49939 | 5.1125 7.2515 |  |  |
| Our DFT code | r2scan (the frozen core as stored) | 500 | Ca2Hf3Se8S24 | 25.112 | 14 | −116429.51689 | 5.4696 6.8890 | 0.707 | 0.0774 |
| VASP | r2scan | 420 | Ca2Hf3Se8S24 | 25.112 | 14 | −479.09734 |  | 0.365 | 0.2087 |
| VASP | r2scan+rvv10 | 420 | Ca2Hf3Se8S24 | 25.112 | 14 | −473.27157 |  | −0.287 | 0.1455 |
| Our DFT code | r2scan | 500 | Ca2Hf3Se8S24 | 25.112 | 7 | −116429.55412 | 5.4759 6.9213 | 0.741 | 0.0648 |
| Our DFT code | r2scan | 500 | Ca2Hf3Se8S24 | 25.112 | 26 | −116429.55405 | 5.4757 6.8964 | 0.741 | 0.0657 |
| Our DFT code | r2scan | 500 | Ca2Hf3Se8S24 | 25.112 | 7 | −116429.55412 | 5.4759 6.9213 |  |  |
| Our DFT code | r2scan | 500 | Ca2Hf3Se8S24 | 25.112 | 18 | −116429.55402 | 5.4776 6.9210 |  |  |
| VASP | r2scan+rvv10 | 420 | Ca1 | 43.109 | 56 | −6.74479 |  | −0.135 | 0.0000 |
| VASP | r2scan+rvv10 | 420 | Hf2 | 22.362 | 105 | −89.95081 |  | −1.539 | 0.0000 |
| VASP | r2scan+rvv10 (spin) | 420 | O2 | 764.940 | 1 | −11.34130 |  | −0.025 | 1.5171 |
| VASP | r2scan+rvv10 | 420 | Se3 | 29.201 | 38 | −42.45748 |  | −0.683 | 0.0595 |
| Our DFT code | r2scan+rvv10 (spin) | 500 | Ca1S1 | 23.207 | 16 | −2731.14294 | 5.6649 8.4386 | −0.995 | 0.0000 |
| Our DFT code | r2scan+rvv10 | 500 | Ca1S1 | 22.841 | 10 | −2731.14381 | 5.8319 8.7027 | −0.004 | 0.0000 |
| Our DFT code | r2scan+rvv10 | 500 | Ca1S1 | 22.841 | 35 | −2731.14570 | 5.8299 8.6094 | −0.027 | 0.0000 |
| Our DFT code | r2scan+rvv10 (spin) | 500 | Hf2S6 | 21.549 | 21 | −36903.05534 | 8.1276 9.5530 | −0.758 | 0.1236 |
| Our DFT code | r2scan+rvv10 | 500 | Hf2S6 | 20.450 | 14 | −36903.10134 | 8.8835 10.3854 | −0.013 | 0.0054 |
| Our DFT code | r2scan+rvv10 | 500 | Hf2S6 | 20.450 | 76 | −36903.10526 | 8.9116 10.3514 | −0.029 | 0.0053 |
| Our DFT code | r2scan+rvv10 (spin) | 500 | Hf4O8 | 11.570 | 26 | −67492.51267 | 13.7089 18.2758 | −1.982 | 0.0673 |
| Our DFT code | r2scan+rvv10 | 500 | Hf4O8 | 11.423 | 17 | −67492.53007 | 13.9115 18.6182 | 0.013 | 0.0138 |
| Our DFT code | r2scan+rvv10 | 500 | Hf4O8 | 11.423 | 87 | −67492.53002 | 13.9115 18.4979 | 0.014 | 0.0139 |

Its other runs
| Program | Run | Functional | Cutoff or basis | Atoms | k-mesh | Charge | Energy (eV) | Levels round the gap (eV) |
| --- | --- | --- | --- | --- | --- | --- | --- | --- |
| VASP | supercell | pbesol | 300 eV | 74 | one point |  | −383.66908 | 2.559 2.573 3.968 4.038 |
| VASP | supercell | pbesol | 300 eV | 74 | one point |  | −385.65957 | 2.500 2.524 3.903 3.963 |
| VASP | supercell | pbesol | 300 eV | 74 | one point |  | −384.85186 | 2.499 2.513 3.876 3.950 |
| VASP | supercell | pbesol | 300 eV | 74 | one point |  | −384.93548 | 2.492 2.521 3.683 3.920 |
| VASP | supercell | pbesol | 300 eV | 74 | one point | +2 | −391.12703 | 2.560 2.641 3.037 3.848 |
| VASP | supercell | pbesol | 300 eV | 74 | one point | +2 | −391.12268 | 2.556 2.622 2.985 3.860 |
| VASP | supercell | pbesol | 300 eV | 74 | one point | +2 | −390.66773 | 2.584 2.685 3.091 3.907 |
| VASP | supercell | pbesol | 300 eV | 74 | one point | -2 | −379.03826 | 2.823 2.967 3.783 3.900 |
| VASP | supercell | pbesol | 300 eV | 74 | one point | -2 | −379.06031 | 2.594 2.769 3.976 4.149 |
| VASP | supercell | pbesol | 300 eV | 74 | one point | -2 | −379.17467 | 2.803 3.079 3.888 4.145 |
| VASP | supercell | pbesol | 300 eV | 74 | one point | -2 | −379.06035 | 2.574 2.779 3.960 4.115 |
| VASP | supercell | pbesol | 300 eV | 74 | one point | -2 | −379.30568 | 2.652 2.779 3.931 4.045 |
| VASP | supercell | pbesol | 300 eV | 74 | one point |  | −385.65783 | 2.509 2.532 3.903 3.975 |
| VASP | supercell | pbesol | 300 eV | 74 | one point |  | −385.67020 | 2.511 2.542 3.907 3.966 |
| VASP | supercell | pbesol | 300 eV | 74 | one point | -1 | −382.29686 | 2.485 2.857 3.937 4.129; 2.458 2.504 3.207 3.942 |
| VASP | supercell | pbesol | 300 eV | 74 | one point | -1 | −382.40754 | 2.535 2.740 3.941 4.152; 2.522 2.549 3.082 3.948 |
| VASP | supercell | pbesol | 300 eV | 74 | one point | -1 | −382.30034 | 2.486 2.847 3.933 4.122; 2.457 2.505 3.197 3.940 |
| VASP | supercell | pbesol | 300 eV | 74 | one point | +1 | −388.29492 | 2.568 2.610 3.965 4.017; 2.542 2.572 2.805 3.969 |
| VASP | supercell | pbesol | 300 eV | 74 | one point | +1 | −388.30990 | 2.571 2.643 3.966 4.015; 2.493 2.577 2.884 3.970 |
| VASP | supercell | pbesol | 300 eV | 74 | one point | +1 | −388.27694 | 2.550 2.579 3.972 4.024; 2.537 2.579 2.683 3.975 |
| VASP | supercell | r2scan+rvv10 | 420 eV | 74 | one point |  | −946.52051 | 2.450 2.478 4.005 4.073 |
| VASP | supercell | r2scan+rvv10 | 420 eV | 74 | one point |  | −945.56240 | 2.352 2.425 3.933 3.994 |
| VASP | supercell | r2scan+rvv10 | 420 eV | 74 | one point | +2 | −950.57584 | 2.456 2.495 2.750 3.895 |
| VASP | supercell | r2scan+rvv10 | 420 eV | 74 | one point | -2 | −939.23771 | 2.581 2.784 3.972 4.136 |
| VASP | supercell | r2scan+rvv10 | 420 eV | 74 | one point | -1 | −942.30091 | 2.335 2.699 3.968 4.178; 2.315 2.344 3.424 3.975 |
| VASP | supercell | r2scan+rvv10 | 420 eV | 74 | one point | +1 | −948.03536 | 2.399 2.413 4.005 4.062; 2.396 2.414 2.784 4.009 |
| VASP | supercell | pbesol | 300 eV | 74 | one point |  | −383.66437 | 2.562 2.575 3.970 4.038 |
